# A pull to the peak of the stress for S3: Sc5Sb2H21

Its self-consistent runs, the preliminary ones and those for corrections included. Energies and band edges depend on the cutoff and k-points, and different programs and functionals share no zero. A gap that is reported also takes in k-points off these meshes
| Program | Functional | Cutoff (eV) | Cell | Å³/atom | k-points | Energy (eV) | Band edges on its mesh (eV) | Pressure (GPa) | Largest force (eV/Å) |
| --- | --- | --- | --- | --- | --- | --- | --- | --- | --- |
| Our DFT code | r2scan+rvv10 | 500 | Sc10Sb4H42 | 11.600 | 18 | −48076.29879 | 4.0015 4.2782 | 0.000 | 0.0005 |
| Our DFT code | r2scan+rvv10 | 500 | Sc10Sb4H42 | 11.600 | 40 | −48076.29367 | 4.0027 4.2768 | 0.000 | 0.0264 |
| Our DFT code | r2scan+rvv10 | 500 | Sc10Sb4H42 | 11.604 | 38 | −48076.29380 | 4.0010 4.2783 | 0.001 | 0.0013 |
| Our DFT code | r2scan+rvv10 | 500 | Sc10Sb4H42 | 11.655 | 26 | −48076.27688 | 3.9590 4.2439 | −0.361 | 0.0002 |
| Our DFT code | r2scan+rvv10 | 500 | Sc10Sb4H42 | 11.772 | 26 | −48076.26669 | 3.8870 4.1787 | −0.586 | 0.0003 |
| Our DFT code | r2scan+rvv10 | 500 | Sc10Sb4H42 | 11.772 | 26 | −48076.27533 | 3.8734 4.1572 | −0.410 | 0.0006 |
| Our DFT code | r2scan+rvv10 | 500 | Sc10Sb4H42 | 11.654 | 26 | −48076.27410 | 3.9678 4.2550 | −0.457 | 0.0002 |
| Our DFT code | r2scan+rvv10 | 500 | Sc10Sb4H42 | 11.654 | 26 | −48076.27504 | 3.9587 4.2435 | −0.355 | 0.0002 |
| Our DFT code | r2scan+rvv10 | 500 | Sc10Sb4H42 | 11.654 | 26 | −48076.26747 | 3.9604 4.2453 | −0.354 | 0.0001 |
| Our DFT code | r2scan+rvv10 | 500 | Sc10Sb4H42 | 11.800 | 26 | −48075.98095 | 3.8751 4.1630 | −1.305 | 0.0004 |
| Our DFT code | r2scan+rvv10 | 500 | Sc10Sb4H42 | 11.582 | 26 | −48075.98520 | 4.0415 4.3329 | −1.277 | 0.0002 |
| Our DFT code | r2scan+rvv10 | 500 | Sc10Sb4H42 | 11.546 | 26 | −48075.98494 | 4.0703 4.3607 | −1.268 | 0.0002 |
| Our DFT code | r2scan+rvv10 | 500 | Sc10Sb4H42 | 11.624 | 26 | −48075.98559 | 4.0099 4.3004 | −1.289 | 0.0006 |
| Our DFT code | r2scan+rvv10 | 500 | Sc10Sb4H42 | 11.554 | 26 | −48075.15105 | 4.1122 4.4039 | −2.226 | 0.0008 |
| Our DFT code | r2scan+rvv10 | 500 | Sc10Sb4H42 | 11.653 | 26 | −48075.15157 | 4.0414 4.3317 | −2.290 | 0.0024 |
| Our DFT code | r2scan+rvv10 | 500 | Sc10Sb4H42 | 11.656 | 26 | −48073.96334 | 4.1750 4.4067 | −3.026 | 0.0010 |
| Our DFT code | r2scan+rvv10 | 500 | Sc10Sb4H42 | 11.678 | 26 | −48073.98371 | 4.1481 4.3956 | −3.068 | 0.0014 |
| Our DFT code | r2scan+rvv10 | 500 | Sc10Sb4H42 | 11.550 | 26 | −48073.99173 | 4.2407 4.4922 | −2.994 | 0.0021 |
| Our DFT code | r2scan+rvv10 | 500 | Sc10Sb4H42 | 11.570 | 26 | −48074.00038 | 4.2019 4.4764 | −2.974 | 0.0012 |
| Our DFT code | r2scan+rvv10 | 500 | Sc10Sb4H42 | 11.560 | 26 | −48074.00296 | 4.2168 4.4887 | −2.990 | 0.0013 |
| Our DFT code | r2scan+rvv10 | 500 | Sc10Sb4H42 | 11.595 | 26 | −48074.00287 | 4.1880 4.4644 | −3.036 | 0.0024 |
| Our DFT code | r2scan+rvv10 | 500 | Sc10Sb4H42 | 11.605 | 26 | −48074.00368 | 4.1793 4.4576 | −3.055 | 0.0006 |
| Our DFT code | r2scan+rvv10 | 500 | Sc10Sb4H42 | 11.614 | 26 | −48074.00433 | 4.1720 4.4498 | −3.041 | 0.0021 |
| Our DFT code | r2scan+rvv10 | 500 | Sc10Sb4H42 | 11.686 | 26 | −48074.00704 | 4.1159 4.3918 | −3.014 | 0.0024 |
| Our DFT code | r2scan+rvv10 | 500 | Sc10Sb4H42 | 11.711 | 26 | −48074.00811 | 4.0979 4.3738 | −3.025 | 0.0017 |
| Our DFT code | r2scan+rvv10 | 500 | Sc10Sb4H42 | 11.697 | 26 | −48074.00692 | 4.1115 4.3880 | −3.049 | 0.0035 |
| Our DFT code | r2scan+rvv10 | 500 | Sc10Sb4H42 | 11.716 | 26 | −48074.00790 | 4.0958 4.3715 | −3.038 | 0.0005 |
| Our DFT code | r2scan+rvv10 | 500 | Sc10Sb4H42 | 11.530 | 26 | −48072.60543 | 4.4533 4.6822 | −3.081 | 0.0011 |
| Our DFT code | r2scan+rvv10 | 500 | Sc10Sb4H42 | 11.620 | 26 | −48072.65518 | 4.3616 4.6183 | −3.102 | 0.0037 |
| Our DFT code | r2scan+rvv10 | 500 | Sc10Sb4H42 | 11.424 | 26 | −48072.67334 | 4.4955 4.8042 | −2.990 | 0.0032 |
| Our DFT code | r2scan+rvv10 | 500 | Sc10Sb4H42 | 11.590 | 26 | −48072.69081 | 4.3709 4.6974 | −2.960 | 0.0024 |
| Our DFT code | r2scan+rvv10 | 500 | Sc10Sb4H42 | 11.610 | 26 | −48072.69584 | 4.3562 4.6976 | −2.865 | 0.0060 |
| Our DFT code | r2scan+rvv10 | 500 | Sc10Sb4H42 | 11.594 | 26 | −48072.69848 | 4.3679 4.7177 | −2.806 | 0.0026 |
| Our DFT code | r2scan+rvv10 | 500 | Sc10Sb4H42 | 11.556 | 26 | −48072.69995 | 4.3957 4.7513 | −2.783 | 0.0026 |
| Our DFT code | r2scan+rvv10 | 500 | Sc10Sb4H42 | 11.524 | 26 | −48072.70064 | 4.4216 4.7795 | −2.773 | 0.0039 |
| Our DFT code | r2scan+rvv10 | 500 | Sc10Sb4H42 | 11.714 | 26 | −48074.61223 | 4.0351 4.3187 | −2.744 | 0.0035 |
| Our DFT code | r2scan+rvv10 | 500 | Sc10Sb4H42 | 11.388 | 26 | −48074.61956 | 4.2903 4.5708 | −2.644 | 0.0026 |
| Our DFT code | r2scan+rvv10 | 500 | Sc10Sb4H42 | 11.575 | 26 | −48074.62731 | 4.1435 4.4256 | −2.711 | 0.0088 |
| Our DFT code | r2scan+rvv10 | 500 | Sc10Sb4H42 | 11.625 | 26 | −48074.63386 | 4.1109 4.3874 | −2.730 | 0.0008 |
| Our DFT code | r2scan+rvv10 | 500 | Sc10Sb4H42 | 11.752 | 26 | −48074.65002 | 4.0133 4.2934 | −2.799 | 0.0007 |
| Our DFT code | r2scan+rvv10 | 500 | Sc10Sb4H42 | 11.645 | 26 | −48074.64961 | 4.0936 4.3734 | −2.752 | 0.0053 |
| Our DFT code | r2scan+rvv10 | 500 | Sc10Sb4H42 | 11.642 | 26 | −48074.64986 | 4.0960 4.3757 | −2.743 | 0.0015 |
| Our DFT code | r2scan+rvv10 | 500 | Sc10Sb4H42 | 11.628 | 26 | −48073.33126 | 4.2527 4.5312 | −3.007 | 0.0028 |
| Our DFT code | r2scan+rvv10 | 500 | Sc10Sb4H42 | 11.520 | 26 | −48073.33314 | 4.3387 4.6218 | −3.122 | 0.0054 |
| Our DFT code | r2scan+rvv10 | 500 | Sc10Sb4H42 | 11.593 | 26 | −48073.33596 | 4.2826 4.5620 | −3.155 | 0.0018 |
| Our DFT code | r2scan+rvv10 | 500 | Sc10Sb4H42 | 11.659 | 26 | −48073.67064 | 4.1844 4.4543 | −3.127 | 0.0012 |
| Our DFT code | r2scan+rvv10 | 500 | Sc10Sb4H42 | 11.596 | 26 | −48073.67053 | 4.2335 4.5043 | −3.142 | 0.0022 |
| Our DFT code | r2scan+rvv10 | 500 | Sc10Sb4H42 | 11.572 | 26 | −48073.67076 | 4.2530 4.5224 | −3.138 | 0.0047 |
| Our DFT code | r2scan+rvv10 | 500 | Sc10Sb4H42 | 11.560 | 26 | −48073.67122 | 4.2641 4.5319 | −3.140 | 0.0039 |
| Our DFT code | r2scan+rvv10 | 500 | Sc10Sb4H42 | 11.560 | 26 | −48073.00539 | 4.3553 4.6590 | −2.988 | 0.0017 |
| Our DFT code | r2scan+rvv10 | 500 | Sc10Sb4H42 | 11.574 | 26 | −48073.00586 | 4.3432 4.6442 | −3.071 | 0.0017 |
| Our DFT code | r2scan+rvv10 | 500 | Sc10Sb4H42 | 11.608 | 26 | −48073.00540 | 4.3159 4.6154 | −3.107 | 0.0039 |
